# The study of a defect in HSE06 for F2-1: YScAl16Hg2O28

Its self-consistent runs, the preliminary ones and those for corrections included. Energies and band edges depend on the cutoff and k-points, and different programs and functionals share no zero. A gap that is reported also takes in k-points off these meshes
| Program | Functional | Cutoff (eV) | Cell | Å³/atom | k-points | Energy (eV) | Band edges on its mesh (eV) | Pressure (GPa) | Largest force (eV/Å) |
| --- | --- | --- | --- | --- | --- | --- | --- | --- | --- |
| Our DFT code | r2scan+rvv10 | 500 | Y1Hg2Sc1Al16O28 | 10.428 | 14 | −58275.98541 | 7.6039 10.6921 | 0.241 | 0.0354 |
| Our DFT code | r2scan+rvv10 | 500 | Y1Hg2Sc1Al16O28 | 10.439 | 14 | −58275.98653 | 7.5937 10.6491 | −0.003 | 0.0066 |
| Our DFT code | r2scan+rvv10 | 500 | Y1Hg2Sc1Al16O28 | 10.439 | 38 | −58275.98653 | 7.6028 10.5380 | −0.003 | 0.0064 |
| Our DFT code | r2scan (the frozen core as stored) | 500 | Y1Hg2Sc1Al16O28 | 10.439 | 14 | −58298.65036 | 7.6017 10.6741 | 0.699 | 0.0631 |
| Our DFT code | r2scan (the frozen core as stored) | 500 | Y1Hg2Sc1Al16O28 | 10.439 | 38 | −58298.65035 | 7.6109 10.5639 | 0.700 | 0.0631 |
| Our DFT code | r2scan (the frozen core as stored) | 500 | Y1Hg2Sc1Al16O28 | 10.439 | 38 | −58298.65035 | 7.6109 10.5639 |  |  |
| Our DFT code | hse06 (the frozen core as stored) | 500 | Y1Hg2Sc1Al16O28 | 10.439 | 7 | −58178.68620 | 7.0187 10.7722 |  |  |
| Our DFT code | r2scan (the frozen core as stored) | 500 | Y1Hg2Sc1Al16O28 | 10.439 | 22 | −58298.65032 | 7.6242 10.4997 | 0.700 | 0.0631 |
| VASP | r2scan | 420 | Y1Hg2Sc1Al16O28 | 10.439 | 22 | −555.96515 |  | −1.622 | 0.2229 |
| VASP | r2scan+rvv10 | 420 | Y1Hg2Sc1Al16O28 | 10.439 | 22 | −548.97003 |  | −2.660 | 0.2376 |
| Our DFT code | r2scan | 500 | Y1Hg2Sc1Al16O28 | 10.439 | 14 | −58298.63230 | 7.6107 10.6834 | 1.089 | 0.0345 |
| Our DFT code | r2scan | 500 | Y1Hg2Sc1Al16O28 | 10.439 | 38 | −58298.63229 | 7.6199 10.5731 | 1.089 | 0.0345 |
| Our DFT code | r2scan | 500 | Y1Hg2Sc1Al16O28 | 10.439 | 14 | −58298.63230 | 7.6107 10.6834 |  |  |
| Our DFT code | r2scan | 500 | Y1Hg2Sc1Al16O28 | 10.439 | 19 | −58298.63231 | 7.6107 10.5732 |  |  |

Its other runs
| Program | Run | Functional | Cutoff or basis | Atoms | k-mesh | Charge | Energy (eV) | Levels round the gap (eV) |
| --- | --- | --- | --- | --- | --- | --- | --- | --- |
| VASP | supercell | pbesol | 300 eV | 96 | one point |  | −728.16743 | 4.981 5.021 7.813 7.853 |
| VASP | supercell | pbesol | 300 eV | 97 | one point | +2 | −740.22937 | 5.088 5.209 7.075 7.706 |
| VASP | supercell | pbesol | 300 eV | 97 | one point | +2 | −740.23441 | 5.116 5.209 7.124 7.688 |
| VASP | supercell | pbesol | 300 eV | 97 | one point |  | −727.31884 | 5.111 6.008 7.598 8.011 |
| VASP | supercell | pbesol | 300 eV | 97 | one point |  | −727.31721 | 5.109 5.997 7.594 8.004 |
| VASP | supercell | pbesol | 300 eV | 97 | one point | -2 | −713.07680 | 6.097 6.741 8.437 8.746 |
| VASP | supercell | pbesol | 300 eV | 97 | one point | -2 | −713.07693 | 6.096 6.750 8.449 8.746 |
| VASP | supercell | pbesol | 300 eV | 97 | one point | -1 | −719.80461 | 6.001 7.434 7.829 8.690; 5.202 6.036 7.595 7.943 |
| VASP | supercell | pbesol | 300 eV | 97 | one point | -1 | −719.98562 | 6.099 6.885 8.178 8.763; 5.214 6.148 7.130 8.226 |
| VASP | supercell | pbesol | 300 eV | 97 | one point | +1 | −733.55627 | 5.123 6.351 7.706 7.809; 5.082 5.181 6.597 7.755 |
| VASP | supercell | pbesol | 300 eV | 97 | one point | +1 | −733.55000 | 5.106 6.250 7.591 7.923; 5.081 5.153 6.490 7.635 |
| VASP | supercell | r2scan+rvv10 | 420 eV | 96 | one point |  | −1097.98931 | 4.431 4.462 7.652 7.686 |
| VASP | supercell | r2scan+rvv10 | 420 eV | 97 | one point | +2 | −1157.79637 | 4.565 4.691 6.797 7.482 |
| VASP | supercell | r2scan+rvv10 | 420 eV | 97 | one point |  | −1145.60311 | 4.545 5.570 7.398 7.829 |
| VASP | supercell | r2scan+rvv10 | 420 eV | 97 | one point | -2 | −1132.00308 | 5.667 6.356 8.272 8.592 |
| VASP | supercell | r2scan+rvv10 | 420 eV | 97 | one point | -1 | −1138.60274 | 5.642 6.421 7.982 8.582; 4.667 5.716 6.916 8.037 |
| VASP | supercell | r2scan+rvv10 | 420 eV | 97 | one point | +1 | −1151.53351 | 4.573 5.867 7.498 7.612; 4.533 4.675 6.377 7.554 |
| VASP | supercell | pbesol | 300 eV | 96 | one point |  | −728.16163 | 4.935 5.061 7.591 7.954 |
| VASP | supercell | hse06 | 420 eV | 97 | one point | +2 | −851.78915 | 4.049 4.202 7.021 7.777 |
| VASP | supercell | hse06 | 420 eV | 96 | one point |  | −841.28740 | 3.870 3.872 7.996 8.031 |
| VASP | supercell | hse06 | 420 eV | 97 | one point | +1 | −845.41144 | 4.043 5.604 7.769 7.927; 4.001 4.178 6.617 7.860 |
| VASP | supercell | hse06 | 420 eV | 97 | one point |  | −839.46285 | 4.009 5.277 7.697 8.160 |
| VASP | supercell | hse06 | 420 eV | 97 | one point | -1 | −832.35449 | 5.354 6.151 8.298 8.828; 4.123 5.463 7.175 8.363 |
| VASP | supercell | hse06 | 420 eV | 97 | one point | -2 | −825.75538 | 5.377 6.080 8.565 8.863 |
